# Phonons of BSb3O6 in DFT: Lu3B8Sb5O24

Calculated with VASP (r²SCAN+rVV10) and phonopy.

## The displacements

| Run | Atom | Displacement (Å) | Energy above the undisplaced cell (meV) | Restoring force over displacement (eV/Å²) | Electronic steps |
| --- | --- | --- | --- | --- | --- |
| 1 | B 1 | 0.0047 −0.0105 0.0163 | 10.39 | 38.824 | 12 |
| 2 | B 1 | −0.0047 −0.0105 −0.0163 | 8.35 | 24.293 | 12 |
| 3 | B 1 | 0.0200 0.0000 −0.0000 | 8.81 | 29.354 | 12 |
| 4 | O 9 | 0.0047 −0.0105 0.0163 | 5.16 | 20.030 | 12 |
| 5 | O 9 | −0.0047 −0.0105 −0.0163 | 3.84 | 7.121 | 12 |
| 6 | O 9 | 0.0200 0.0000 −0.0000 | 2.55 | 9.269 | 11 |
| 7 | O 13 | 0.0047 −0.0105 0.0163 | 5.09 | 8.614 | 12 |
| 8 | O 13 | −0.0047 −0.0105 −0.0163 | 5.83 | 15.157 | 11 |
| 9 | O 13 | 0.0200 0.0000 −0.0000 | 5.21 | 16.760 | 13 |
| 10 | O 17 | 0.0047 −0.0105 0.0163 | 3.51 | 4.712 | 12 |
| 11 | O 17 | −0.0047 −0.0105 −0.0163 | 5.78 | 9.860 | 12 |
| 12 | O 17 | 0.0200 0.0000 −0.0000 | 4.70 | 14.907 | 11 |
| 13 | O 21 | 0.0047 −0.0105 0.0163 | 8.16 | 25.391 | 13 |
| 14 | O 21 | −0.0047 −0.0105 −0.0163 | 5.55 | 12.727 | 15 |
| 15 | O 21 | 0.0200 0.0000 −0.0000 | 6.12 | 13.648 | 12 |
| 16 | O 25 | 0.0047 −0.0105 0.0163 | 4.26 | 7.019 | 12 |
| 17 | O 25 | −0.0047 −0.0105 −0.0163 | 9.48 | 31.362 | 12 |
| 18 | O 25 | 0.0200 0.0000 −0.0000 | 4.59 | 10.534 | 12 |
| 19 | O 29 | 0.0047 −0.0105 0.0163 | 5.62 | 10.650 | 15 |
| 20 | O 29 | −0.0047 −0.0105 −0.0163 | 6.02 | 16.297 | 13 |
| 21 | O 29 | 0.0200 0.0000 −0.0000 | 6.83 | 18.731 | 12 |
| 22 | Sb 57 | 0.0047 −0.0105 0.0163 | 10.45 | 19.276 | 12 |
| 23 | Sb 57 | −0.0047 −0.0105 −0.0163 | 3.94 | 14.790 | 10 |
| 24 | Sb 57 | 0.0200 0.0000 −0.0000 | 8.78 | 18.738 | 11 |
| 25 | Sb 61 | 0.0047 −0.0105 0.0163 | 5.75 | 18.326 | 12 |
| 26 | Sb 61 | −0.0047 −0.0105 −0.0163 | 5.49 | 11.942 | 11 |
| 27 | Sb 61 | 0.0200 0.0000 −0.0000 | 6.63 | 17.004 | 12 |
| 28 | Sb 65 | 0.0047 −0.0105 0.0163 | 5.01 | 15.079 | 12 |
| 29 | Sb 65 | −0.0047 −0.0105 −0.0163 | 7.16 | 14.487 | 12 |
| 30 | Sb 65 | 0.0200 0.0000 −0.0000 | 5.81 | 21.400 | 12 |
| 31 | B 1 | −0.0047 0.0105 −0.0163 | 10.76 | 36.986 | 12 |
| 32 | B 1 | 0.0047 0.0105 0.0163 | 7.43 | 24.690 | 12 |
| 33 | B 1 | −0.0200 0.0000 0.0000 | 8.79 | 28.660 | 12 |
| 34 | O 9 | −0.0047 0.0105 −0.0163 | 8.61 | 18.870 | 12 |
| 35 | O 9 | 0.0047 0.0105 0.0163 | 5.00 | 7.165 | 12 |
| 36 | O 9 | −0.0200 0.0000 0.0000 | 7.24 | 9.789 | 13 |
| 37 | O 13 | −0.0047 0.0105 −0.0163 | 4.41 | 8.883 | 12 |
| 38 | O 13 | 0.0047 0.0105 0.0163 | 6.17 | 14.880 | 12 |
| 39 | O 13 | −0.0200 0.0000 0.0000 | 7.49 | 16.903 | 11 |
| 40 | O 17 | −0.0047 0.0105 −0.0163 | 4.40 | 4.801 | 12 |
| 41 | O 17 | 0.0047 0.0105 0.0163 | 4.16 | 9.859 | 11 |
| 42 | O 17 | −0.0200 0.0000 0.0000 | 7.14 | 14.475 | 11 |
| 43 | O 21 | −0.0047 0.0105 −0.0163 | 7.72 | 24.049 | 12 |
| 44 | O 21 | 0.0047 0.0105 0.0163 | 5.51 | 12.671 | 12 |
| 45 | O 21 | −0.0200 0.0000 0.0000 | 5.31 | 13.549 | 12 |
| 46 | O 25 | −0.0047 0.0105 −0.0163 | 4.48 | 6.776 | 12 |
| 47 | O 25 | 0.0047 0.0105 0.0163 | 9.34 | 32.830 | 12 |
| 48 | O 25 | −0.0200 0.0000 0.0000 | 5.54 | 10.184 | 11 |
| 49 | O 29 | −0.0047 0.0105 −0.0163 | 4.66 | 10.828 | 11 |
| 50 | O 29 | 0.0047 0.0105 0.0163 | 6.47 | 16.217 | 13 |
| 51 | O 29 | −0.0200 0.0000 0.0000 | 6.81 | 19.560 | 11 |
| 52 | Sb 57 | −0.0047 0.0105 −0.0163 | 3.60 | 20.977 | 11 |
| 53 | Sb 57 | 0.0047 0.0105 0.0163 | 7.87 | 14.345 | 11 |
| 54 | Sb 57 | −0.0200 0.0000 0.0000 | 4.41 | 17.193 | 14 |
| 55 | Sb 61 | −0.0047 0.0105 −0.0163 | 7.94 | 20.059 | 13 |
| 56 | Sb 61 | 0.0047 0.0105 0.0163 | 5.26 | 11.946 | 12 |
| 57 | Sb 61 | −0.0200 0.0000 0.0000 | 5.94 | 15.906 | 12 |
| 58 | Sb 65 | −0.0047 0.0105 −0.0163 | 6.87 | 14.337 | 12 |
| 59 | Sb 65 | 0.0047 0.0105 0.0163 | 4.51 | 13.990 | 11 |
| 60 | Sb 65 | −0.0200 0.0000 0.0000 | 8.49 | 20.350 | 12 |

## The run that the report quotes

```
DAV:   6    -0.107954917711E+04   -0.12913E-04   -0.13054E-02  1512   0.122E+00    0.143E-01
DAV:   7    -0.107954922234E+04   -0.45234E-04   -0.22495E-03  1488   0.487E-01    0.634E-02
DAV:   8    -0.107954926451E+04   -0.42165E-04   -0.59942E-04  1592   0.306E-01    0.549E-02
DAV:   9    -0.107954926337E+04    0.11333E-05   -0.14434E-04  1392   0.102E-01    0.331E-02
DAV:  10    -0.107954925094E+04    0.12432E-04   -0.22233E-05   976   0.112E-01    0.147E-02
DAV:  11    -0.107954924380E+04    0.71454E-05   -0.20745E-05  1008   0.511E-02    0.532E-03
DAV:  12    -0.107954924286E+04    0.93854E-06   -0.23903E-06   624   0.279E-02
   1 F= -.10795492E+04 E0= -.10795492E+04  d E =-.451050E-31
```

```
  FREE ENERGIE OF THE ION-ELECTRON SYSTEM (eV)
  ---------------------------------------------------
  free  energy   TOTEN  =     -1079.54924286 eV

  energy  without entropy=    -1079.54924286  energy(sigma->0) =    -1079.54924286
 POSITION                                       TOTAL-FORCE (eV/Angst)
 -----------------------------------------------------------------------------------
     11.97349     -5.05824     -4.09131         0.057401      0.667080     -0.517699
      6.68550     -5.04771      3.57804         0.000679      0.007354      0.024619
      8.27858     -4.84371     -3.59231        -0.002569      0.001836     -0.023481
      2.99528     -4.84371      4.09338         0.000074     -0.008467     -0.025803
      9.32716     -4.84371     -0.26481        -0.002508     -0.006007      0.029125
      4.04385     -4.84371      7.42089        -0.000128     -0.006337      0.028690
     10.92024     -5.04771     -7.43516        -0.002585      0.004898     -0.011250
      5.63693     -5.04771      0.25054        -0.004110      0.008734     -0.021536
     13.01410     -3.85414     -1.56645         0.117836     -0.125877      0.002519
      5.53206     -8.79985     -1.55932         0.117181     -0.111794      0.003565
      9.43203     -1.09156      1.54505        -0.113626      0.111985     -0.003969
      1.94999     -6.03727      1.55218        -0.110142      0.118204     -0.007161
     12.36037     -6.64634     -0.88999         0.044534      0.009842     -0.050668
      4.87833     -1.70063     -0.88285         0.059351      0.007840     -0.033535
     10.08576     -8.19078      0.86858        -0.060674     -0.005883      0.027237
      2.60372     -3.24508      0.87572        -0.054763     -0.008945      0.030593
      7.62975     -8.69171      0.34031         0.061212      0.018339      0.019292
      0.14770     -3.74600      0.34745         0.055796      0.014927      0.017678
     14.81638     -6.14541     -0.36172        -0.067470     -0.018988     -0.025389
      7.33434     -1.19970     -0.35458        -0.058661     -0.017258     -0.019582
      8.60524     -5.97570      0.05633        -0.016671      0.005969     -0.002000
      1.12320     -1.03000      0.06347        -0.018755      0.002216     -0.001280
     13.84089     -8.86141     -0.07774         0.020114      0.002613     -0.013197
      6.35884     -3.91571     -0.07060         0.020916     -0.006336     -0.002292
     13.28825     -1.31676     -0.34125         0.026152     -0.000297     -0.000758
      5.80621     -6.26247     -0.33412         0.026468      0.000464     -0.000333
      9.15788     -3.62895      0.31985        -0.023214     -0.005723     -0.003530
      1.67583     -8.57465      0.32698        -0.021988     -0.004103     -0.006784
     10.25486     -4.94337     -1.28502         0.004350      0.001958     -0.026421
      4.97155     -4.94337      6.40067        -0.000247      0.012101     -0.023921
      9.99254     -4.94805     -6.41494        -0.005182     -0.011302      0.014568
      4.70923     -4.94805      1.27075         0.004300     -0.012676      0.019771
      0.03794     -3.24508     -4.71856         0.069153     -0.003122     -0.031667
      9.71872     -3.24508      2.95286         0.059157     -0.007341     -0.033041
      5.24537     -6.64634     -2.96713        -0.055134      0.006946      0.033809
     14.92615     -6.64634      4.70429        -0.055748      0.015392      0.033473
      0.69167     -6.03727     -5.39503         0.120621      0.107579      0.003633
     10.37245     -6.03727      2.27639         0.113344      0.115661      0.004502
      4.59164     -3.85414     -2.29066        -0.113756     -0.112923     -0.003450
     14.27242     -3.85414      5.38076        -0.119776     -0.101225     -0.002888
      2.49395     -3.74600     -4.19029        -0.058353      0.016245     -0.019926
     12.17473     -3.74600      3.48113        -0.055923      0.024950     -0.017676
      2.78936     -6.14541     -3.49540         0.062591     -0.017805      0.020833
     12.47014     -6.14541      4.17602         0.059592     -0.012539      0.019330
      6.51622     -6.26247      4.16269        -0.024511      0.001846     -0.002668
     11.79953     -6.26247     -3.52300        -0.051544     -0.374252      0.216845
      3.16456     -3.62895      3.50873         0.025561     -0.001400      0.003754
      8.44786     -3.62895     -4.17696         0.021738     -0.003785      0.001891
      3.71719     -5.97570      3.77224         0.019097      0.008553      0.000227
      9.00050     -5.97570     -3.91345         0.030210      0.000583      0.002969
      5.96359     -3.91571      3.89918        -0.018485     -0.006727      0.001679
     11.24690     -3.91571     -3.78651         0.075208     -0.154347      0.063118
     12.89651     -4.94805     -5.12787        -0.086180     -0.080876      0.171507
      7.61321     -4.94805      2.55783        -0.001333     -0.012022     -0.022602
      7.35088     -4.94337     -2.57210         0.004167      0.010343      0.020796
      2.06757     -4.94337      5.11360         0.000918      0.016953      0.023194
      3.62953     -4.90571     -7.56717        -0.106801      0.073035     -0.137138
     13.31031     -4.90571      0.10425        -0.093999      0.080983     -0.129648
      1.65378     -4.98571     -0.11852         0.108585     -0.073197      0.140883
     11.33456     -4.98571      7.55290         0.105100     -0.075200      0.137032
      8.59443     -7.03289      1.74613        -0.014278     -0.043772      0.042221
      1.11239     -2.08718      1.75327        -0.021652     -0.011537      0.047458
     13.85170     -7.80423     -1.76754         0.030327      0.024272     -0.023780
      6.36966     -2.85852     -1.76040         0.011176      0.043264     -0.038611
      8.02874     -2.99348      1.84926         0.066861      0.014994      0.050367
      0.54669     -7.93918      1.85640         0.039196     -0.029956      0.083956
     14.41739     -1.95223     -1.87067        -0.069322     -0.011762     -0.049778
      6.93535     -6.89793     -1.86353        -0.074358     -0.015659     -0.049265
      0.98787     -4.98571     -3.72432        -0.110757     -0.069794     -0.144153
     10.66865     -4.98571      3.94710        -0.107552     -0.078299     -0.136025
      4.29544     -4.90571     -3.96137         0.101703      0.074278      0.137680
     13.97622     -4.90571      3.71005         0.108511      0.056177      0.133527
      3.18835     -1.95223     -1.98645         0.066660     -0.014313      0.050920
     10.67039     -6.89793     -1.99358         0.030088     -0.050055      0.120868
      4.29370     -2.99348      1.97931        -0.072318      0.017730     -0.050578
     11.77574     -7.93918      1.97218        -0.049903     -0.002048     -0.040985
      3.75404     -7.80423     -2.08958        -0.015581      0.041384      0.039250
     11.23608     -2.85852     -2.09671        -0.023827      0.048335      0.019911
      3.72800     -7.03289      2.08244         0.008004     -0.045102     -0.038053
     11.21005     -2.08718      2.07531         0.010456     -0.036805     -0.050768
 -----------------------------------------------------------------------------------
    total drift:                                0.003374     -0.000836     -0.002521
```

## Frequencies at the wave vectors that the supercell holds, in THz

(0.500, 0.500, 0.500): 1.42 1.42 1.56 1.56 1.82 1.82 2.04 2.04 2.17 2.17 2.49 2.49 2.81 2.81 2.96 2.96 3.12 3.12 3.43 3.43 3.60 3.60 3.73 3.73 3.90 3.90 4.21 4.21 4.54 4.54 4.88 4.88 5.14 5.14 5.37 5.37 5.74 5.74 5.88 5.88 6.40 6.40 6.49 6.49 6.51 6.51 6.90 6.90 7.03 7.03 7.14 7.14 7.89 7.89 8.07 8.07 8.54 8.54 8.89 8.89 9.75 9.75 10.11 10.11 10.45 10.45 11.17 11.17 11.92 11.92 12.39 12.39 12.74 12.74 13.01 13.01 13.28 13.28 13.80 13.80 13.94 13.94 14.75 14.75 16.30 16.30 16.56 16.56 16.75 16.75 17.05 17.05 18.04 18.04 18.24 18.24 18.67 18.67 19.82 19.82 20.22 20.22 20.66 20.66 20.94 20.94 21.24 21.24 28.96 28.96 29.02 29.02 35.82 35.82 36.81 36.81 38.41 38.41 39.10 39.10
